# A search for the first reaction for S1: RbYbAu3

Its self-consistent runs, the preliminary ones and those for corrections included. Energies and band edges depend on the cutoff and k-points, and different programs and functionals share no zero
| Program | Functional | Cutoff (eV) | Cell | Å³/atom | k-points | Energy (eV) | Pressure (GPa) | Largest force (eV/Å) |
| --- | --- | --- | --- | --- | --- | --- | --- | --- |
| VASP | r2scan+rvv10 (spin) | 500 | Au2Rb2 | 35.969 | 12 | −131.64903 |  | 0.1670 |
| VASP | r2scan+rvv10 | 600 | Au2Rb2 | 34.799 | 12 | −131.68520 | −0.026 | 0.0050 |
| VASP | r2scan+rvv10 | 600 | Au2Rb2 | 34.799 | 45 | −131.68785 | −0.046 | 0.0124 |
| VASP | r2scan+rvv10 | 600 | Au2Rb2 | 34.799 | 37 | −131.68791 | −0.047 | 0.0131 |
| VASP | r2scan+rvv10 (spin) | 500 | Yb1Au2 | 20.716 | 12 | −136.00201 |  | 0.0338 |
| VASP | r2scan+rvv10 (spin) | 600 | Yb1Au2 | 20.397 | 21 | −136.04931 | −0.064 | 0.0077 |
| VASP | r2scan+rvv10 | 500 | Yb1Au2 | 20.397 | 48 | −135.97342 |  | 0.0599 |
| VASP | r2scan+rvv10 (spin) | 500 | Yb1Au2 | 20.397 | 48 | −135.98494 |  | 0.0598 |
| VASP | r2scan+rvv10 (spin) | 500 | Yb2Au4 | 20.397 | 50 | −271.95906 |  | 0.0762 |
| VASP | r2scan+rvv10 (spin) | 500 | Yb1Au2 | 20.397 | 50 | −135.97830 |  | 0.0751 |
| VASP | r2scan+rvv10 (spin) | 500 | Yb2Au4 | 20.397 | 30 | −271.96956 |  | 0.0782 |
| VASP | r2scan+rvv10 (spin) | 500 | Yb1Au2 | 20.397 | 46 | −135.98287 |  | 0.0839 |
| VASP | r2scan+rvv10 (spin) | 600 | Yb1Au2 | 20.397 | 180 | −136.01362 | −0.119 | 0.0552 |
| VASP | r2scan+rvv10 (spin) | 500 | Rb1Au1 | 34.574 | 10 | −65.80249 |  | 0.0000 |
| VASP | r2scan+rvv10 | 600 | Rb1Au1 | 32.938 | 8 | −65.80132 | 0.039 | 0.0000 |
| VASP | r2scan+rvv10 | 600 | Rb1Au1 | 32.938 | 28 | −65.80890 | −0.032 | 0.0000 |
| VASP | r2scan+rvv10 (spin) | 500 | Rb2Au3 | 29.245 | 11 | −181.44996 |  | 0.0590 |
| VASP | r2scan+rvv10 | 600 | Rb2Au3 | 28.391 | 15 | −181.56351 | −0.011 | 0.0015 |
| VASP | r2scan+rvv10 (spin) | 500 | Rb2Au3 | 28.391 | 40 | −181.50052 |  | 0.0124 |
| VASP | r2scan+rvv10 | 500 | Rb2Au3 | 28.391 | 40 | −181.50052 |  | 0.0143 |
| VASP | r2scan+rvv10 | 600 | Rb2Au3 | 28.391 | 65 | −181.50576 | 0.021 | 0.0155 |
